# The study of a defect in HSE06 for S1: TiBe2Se3O10

Its self-consistent runs, the preliminary ones and those for corrections included. Energies and band edges depend on the cutoff and k-points, and different programs and functionals share no zero. A gap that is reported also takes in k-points off these meshes
| Program | Functional | Cutoff (eV) | Cell | Å³/atom | k-points | Energy (eV) | Band edges on its mesh (eV) | Pressure (GPa) | Largest force (eV/Å) |
| --- | --- | --- | --- | --- | --- | --- | --- | --- | --- |
| Our DFT code | r2scan+rvv10 | 500 | Be2Ti1Se3O10 | 13.253 | 31 | −24805.95127 | 3.9193 7.7874 | −0.452 | 0.1666 |
| Our DFT code | r2scan+rvv10 | 500 | Be2Ti1Se3O10 | 13.217 | 31 | −24805.95345 | 3.9547 7.8107 | 0.001 | 0.0062 |
| Our DFT code | r2scan+rvv10 | 500 | Be2Ti1Se3O10 | 13.217 | 106 | −24805.95346 | 3.9655 7.7985 | 0.001 | 0.0062 |
| Our DFT code | r2scan (the frozen core as stored) | 500 | Be2Ti1Se3O10 | 13.217 | 31 | −24813.66955 | 3.9616 7.8236 | 0.812 | 0.0749 |
| Our DFT code | r2scan (the frozen core as stored) | 500 | Be2Ti1Se3O10 | 13.217 | 106 | −24813.66956 | 3.9721 7.8123 | 0.812 | 0.0749 |
| Our DFT code | r2scan (the frozen core as stored) | 500 | Be2Ti1Se3O10 | 13.217 | 106 | −24813.66956 | 3.9721 7.8123 |  |  |
| Our DFT code | hse06 (the frozen core as stored) | 500 | Be2Ti1Se3O10 | 13.217 | 19 | −24770.04869 | 3.3224 8.4103 |  |  |
| Our DFT code | r2scan (the frozen core as stored) | 500 | Be2Ti1Se3O10 | 13.217 | 50 | −24813.66958 | 3.9630 7.8201 | 0.812 | 0.0749 |
| VASP | r2scan | 420 | Be2Ti1Se3O10 | 13.217 | 50 | −152.85009 |  | −0.589 | 0.4125 |
| VASP | r2scan+rvv10 | 420 | Be2Ti1Se3O10 | 13.217 | 50 | −150.19146 |  | −1.362 | 0.4342 |
| Our DFT code | r2scan | 500 | Be2Ti1Se3O10 | 13.217 | 31 | −24813.66480 | 3.9647 7.8272 | 0.854 | 0.0656 |
| Our DFT code | r2scan | 500 | Be2Ti1Se3O10 | 13.217 | 106 | −24813.66480 | 3.9753 7.8159 | 0.854 | 0.0656 |
| Our DFT code | r2scan | 500 | Be2Ti1Se3O10 | 13.217 | 31 | −24813.66480 | 3.9647 7.8272 |  |  |

Its other runs
| Program | Run | Functional | Cutoff or basis | Atoms | k-mesh | Charge | Energy (eV) | Levels round the gap (eV) |
| --- | --- | --- | --- | --- | --- | --- | --- | --- |
| VASP | supercell | pbesol | 300 eV | 80 | one point |  | −533.02666 | 1.017 1.069 4.555 4.626 |
| VASP | supercell | pbesol | 300 eV | 80 | one point | +2 | −524.23444 | 1.135 1.185 2.290 4.462 |
| VASP | supercell | pbesol | 300 eV | 80 | one point |  | −520.98750 | 1.121 1.410 4.534 4.622 |
| VASP | supercell | pbesol | 300 eV | 80 | one point |  | −520.98731 | 1.120 1.410 4.547 4.625 |
| VASP | supercell | pbesol | 300 eV | 80 | one point |  | −520.98101 | 1.114 1.432 4.525 4.630 |
| VASP | supercell | pbesol | 300 eV | 80 | one point |  | −520.98520 | 1.121 1.422 4.544 4.628 |
| VASP | supercell | pbesol | 300 eV | 80 | one point |  | −520.98480 | 1.118 1.417 4.531 4.626 |
| VASP | supercell | pbesol | 300 eV | 80 | one point | +1 | −522.49098 | 1.134 1.385 4.519 4.625; 1.091 1.139 1.658 4.539 |
| VASP | supercell | pbesol | 300 eV | 80 | one point | +1 | −522.48929 | 1.129 1.405 4.515 4.626; 1.089 1.134 1.683 4.535 |
| VASP | supercell | pbesol | 300 eV | 80 | one point | +1 | −522.49014 | 1.129 1.383 4.519 4.622; 1.086 1.135 1.655 4.540 |
| VASP | supercell | r2scan+rvv10 | 420 eV | 80 | one point |  | −751.04518 | 0.446 0.526 4.333 4.394 |
| VASP | supercell | r2scan+rvv10 | 420 eV | 80 | one point | +2 | −746.42303 | 0.588 0.659 2.103 4.286 |
| VASP | supercell | r2scan+rvv10 | 420 eV | 80 | one point |  | −744.12282 | 0.582 0.894 4.298 4.375 |
| VASP | supercell | r2scan+rvv10 | 420 eV | 80 | one point | +1 | −745.13508 | 0.602 0.815 4.293 4.369; 0.544 0.610 1.354 4.311 |
| VASP | supercell | pbesol | 300 eV | 80 | one point |  | −533.02462 | 1.019 1.071 4.555 4.626 |
| VASP | supercell | hse06 | 420 eV | 80 | one point | +2 | −627.88253 | −0.054 0.037 2.398 4.800 |
| VASP | supercell | hse06 | 420 eV | 80 | one point |  | −639.12177 | −0.205 −0.108 4.871 4.928 |
| VASP | supercell | hse06 | 420 eV | 80 | one point | +1 | −626.53974 | −0.027 0.208 4.813 4.910; −0.099 −0.016 1.475 4.846 |
| VASP | supercell | hse06 | 420 eV | 80 | one point |  | −625.68185 | −0.054 0.303 4.812 4.916 |
